# Phonons of ZrCl4 in DFT: ZrBClO3

Calculated with VASP (r²SCAN+rVV10) and phonopy.

## The displacements

| Run | Atom | Displacement (Å) | Energy above the undisplaced cell (meV) | Restoring force over displacement (eV/Å²) | Electronic steps |
| --- | --- | --- | --- | --- | --- |
| 1 | Cl 1 | −0.0083 −0.0142 −0.0114 | 0.51 | 1.521 | 10 |
| 2 | Cl 1 | −0.0083 0.0142 −0.0114 | 2.57 | 14.389 | 10 |
| 3 | Cl 1 | 0.0066 0.0000 −0.0189 | 1.25 | 3.508 | 11 |
| 4 | Cl 5 | −0.0083 −0.0142 −0.0114 | 0.35 | 1.879 | 10 |
| 5 | Cl 5 | −0.0083 0.0142 −0.0114 | 1.09 | 5.814 | 10 |
| 6 | Cl 5 | 0.0066 0.0000 −0.0189 | 1.70 | 6.348 | 10 |
| 7 | Zr 33 | −0.0083 −0.0142 −0.0114 | 3.46 | 18.319 | 10 |
| 8 | Zr 33 | 0.0066 0.0000 −0.0189 | 3.00 | 15.036 | 10 |
| 9 | Cl 1 | 0.0083 0.0142 0.0114 | 0.09 | 1.463 | 10 |
| 10 | Cl 1 | 0.0083 −0.0142 0.0114 | 3.43 | 15.621 | 10 |
| 11 | Cl 1 | −0.0066 0.0000 0.0189 | 0.14 | 3.435 | 10 |
| 12 | Cl 5 | 0.0083 0.0142 0.0114 | 0.41 | 1.890 | 10 |
| 13 | Cl 5 | 0.0083 −0.0142 0.0114 | 1.18 | 5.486 | 10 |
| 14 | Cl 5 | −0.0066 0.0000 0.0189 | 0.90 | 6.619 | 10 |
| 15 | Zr 33 | 0.0083 0.0142 0.0114 | 3.60 | 17.130 | 10 |
| 16 | Zr 33 | −0.0066 0.0000 0.0189 | 3.00 | 15.036 | 10 |

## The run that the report quotes

```
DAV:   4    -0.464273765716E+03   -0.97771E-03   -0.17457E-02   544   0.475E-01    0.330E-01
DAV:   5    -0.464273848824E+03   -0.83108E-04   -0.25789E-03   496   0.143E-01    0.117E-01
DAV:   6    -0.464273786516E+03    0.62309E-04   -0.88374E-04   520   0.870E-02    0.441E-02
DAV:   7    -0.464273772017E+03    0.14498E-04   -0.88728E-05   496   0.303E-02    0.254E-02
DAV:   8    -0.464273771490E+03    0.52731E-06   -0.59536E-05   528   0.193E-02    0.899E-03
DAV:   9    -0.464273765165E+03    0.63249E-05   -0.15719E-05   424   0.127E-02    0.477E-03
DAV:  10    -0.464273766286E+03   -0.11204E-05   -0.33558E-06   344   0.506E-03
   1 F= -.46427377E+03 E0= -.46427377E+03  d E =-.171257E-35
```

```
  FREE ENERGIE OF THE ION-ELECTRON SYSTEM (eV)
  ---------------------------------------------------
  free  energy   TOTEN  =      -464.27376629 eV

  energy  without entropy=     -464.27376629  energy(sigma->0) =     -464.27376629
 POSITION                                       TOTAL-FORCE (eV/Angst)
 -----------------------------------------------------------------------------------
      0.29859     -4.63651    -14.59398        -0.032352      0.017508      0.018994
     -1.74185     -4.63651     -8.72576        -0.033505      0.021634      0.017327
     -1.74185      2.70424     -8.72576        -0.027801      0.012511      0.026338
      0.29859      2.70424    -14.59398        -0.035971      0.027479      0.015559
      2.38939     -0.80291    -11.75303        -0.029178     -0.001536      0.022372
      0.34895     -0.80291     -5.88482         0.055754      0.002395     -0.039118
     -3.91590     -0.80291    -11.76090        -0.024529      0.001678      0.013224
     -1.87547     -0.80291    -17.62912        -0.025578      0.001356      0.013044
     -6.83822      0.80291    -11.73557         0.025947     -0.001009     -0.013671
     -4.79779      0.80291    -17.60379         0.022320     -0.001378     -0.012343
     -0.53293      0.80291    -11.72770         0.020704     -0.003359     -0.004786
     -2.57337      0.80291     -5.85949         0.019713      0.005201     -0.021007
     -4.74742      4.63651     -8.89463        -0.010764      0.041762     -0.084967
     -2.70699      4.63651    -14.76284         0.033304     -0.020903     -0.013495
     -2.70699     -2.70424    -14.76284         0.030476     -0.018828     -0.018681
     -4.74742     -2.70424     -8.89463         0.034394     -0.020502     -0.016620
      0.48728     -0.80291    -14.66181         0.098737      0.001645     -0.061553
     -1.55315     -0.80291     -8.79359         0.020919      0.004245     -0.004553
     -5.81800     -0.80291    -14.66968         0.024635      0.001333     -0.013959
     -3.77757     -0.80291    -20.53790         0.025467      0.001067     -0.013662
     -2.76207     -2.70424     -5.79166        -0.078689     -0.083321     -0.050840
     -0.72163     -2.70424    -11.65987        -0.032885     -0.018884      0.020915
     -0.72163      4.63651    -11.65987        -0.035783     -0.020980      0.015721
     -2.76207      4.63651     -5.79166        -0.031824     -0.019366      0.017806
     -1.68677      2.70424    -17.69695         0.032694      0.018116     -0.017072
     -3.72720      2.70424    -11.82873         0.033875      0.022265     -0.015416
     -3.72720     -4.63651    -11.82873         0.030247      0.012235     -0.018856
     -1.68677     -4.63651    -17.69695         0.038384      0.027165     -0.008144
     -4.93612      0.80291     -8.82680        -0.024066     -0.001819      0.013178
     -2.89568      0.80291    -14.69501        -0.027629     -0.001458      0.014529
      1.36917      0.80291     -8.81892        -0.029274      0.000534      0.022108
     -0.67127      0.80291     -2.95071        -0.030168     -0.007896      0.005783
     -1.61575     -1.22704     -4.42399        -0.052802     -0.009703      0.300019
      0.41812     -1.22704    -10.27331         0.009787     -0.010444     -0.024871
     -3.84673     -1.22704    -16.14940         0.007028     -0.010398      0.006978
     -5.88717     -1.22704    -10.28118        -0.003604     -0.010457     -0.000947
     -2.82652      1.22704    -19.08351         0.001207      0.016737     -0.003880
     -4.86695      1.22704    -13.21529         0.001209      0.004141     -0.003851
     -0.60210      1.22704     -7.33920        -0.000153      0.048987     -0.040947
      1.43834      1.22704    -13.20742        -0.000244     -0.027757     -0.040656
 -----------------------------------------------------------------------------------
    total drift:                                0.000303      0.001008     -0.001664
```

## Frequencies at the wave vectors that the supercell holds, in THz

(0.000, 0.500, 0.500): 1.14 1.24 1.46 1.54 2.23 2.36 2.37 2.42 2.67 3.05 3.10 3.12 3.64 3.80 3.88 3.99 4.41 4.59 5.83 6.24 6.56 6.76 8.37 8.89 8.94 9.13 11.66 11.93 11.98 12.16

(0.500, 0.000, 0.500): 1.23 1.23 1.63 1.63 2.26 2.26 2.66 2.66 3.04 3.04 3.17 3.17 3.46 3.46 4.03 4.03 4.33 4.33 6.43 6.43 6.62 6.62 8.53 8.53 9.06 9.06 11.57 11.57 12.21 12.21

(0.500, 0.500, 0.000): 1.42 1.42 1.57 1.57 2.10 2.10 2.62 2.62 2.82 2.82 3.13 3.13 3.46 3.46 4.08 4.08 4.44 4.44 6.34 6.34 6.58 6.58 8.67 8.67 9.31 9.31 11.67 11.67 11.95 11.95

Further known sources of error: the phonons' missing dipole–dipole term.
